# Phonons of GeRh2 in DFT: GeRh8Au3

Calculated with VASP (r²SCAN+rVV10) and phonopy.

## The displacements

| Run | Atom | Displacement (Å) | Energy above the undisplaced cell (meV) | Restoring force over displacement (eV/Å²) | Electronic steps |
| --- | --- | --- | --- | --- | --- |
| 1 | Ge 1 | 0.0107 0.0079 0.0149 | 2.30 | 12.198 | 19 |
| 2 | Ge 1 | 0.0107 −0.0079 −0.0149 | 2.13 | 8.625 | 19 |
| 3 | Ge 1 | 0.0000 0.0200 0.0000 | 2.46 | 11.750 | 19 |
| 4 | Rh 25 | 0.0107 0.0079 0.0149 | 2.31 | 10.893 | 26 |
| 5 | Rh 25 | 0.0107 −0.0079 −0.0149 | 2.90 | 9.908 | 22 |
| 6 | Rh 25 | 0.0000 0.0200 0.0000 | 2.12 | 9.793 | 20 |
| 7 | Rh 49 | 0.0107 0.0079 0.0149 | 2.74 | 11.468 | 23 |
| 8 | Rh 49 | 0.0107 −0.0079 −0.0149 | 1.73 | 11.199 | 21 |
| 9 | Rh 49 | 0.0000 0.0200 0.0000 | 2.63 | 12.214 | 22 |
| 10 | Ge 1 | −0.0107 −0.0079 −0.0149 | 2.58 | 12.117 | 20 |
| 11 | Ge 1 | −0.0107 0.0079 0.0149 | 1.33 | 8.702 | 26 |
| 12 | Ge 1 | 0.0000 −0.0200 0.0000 | 2.33 | 12.023 | 19 |
| 13 | Rh 25 | −0.0107 −0.0079 −0.0149 | 2.11 | 11.054 | 21 |
| 14 | Rh 25 | −0.0107 0.0079 0.0149 | 1.06 | 9.731 | 27 |
| 15 | Rh 25 | 0.0000 −0.0200 0.0000 | 1.81 | 9.801 | 23 |
| 16 | Rh 49 | −0.0107 −0.0079 −0.0149 | 1.86 | 11.482 | 23 |
| 17 | Rh 49 | −0.0107 0.0079 0.0149 | 2.76 | 11.205 | 24 |
| 18 | Rh 49 | 0.0000 −0.0200 0.0000 | 2.26 | 12.195 | 24 |

## The run that the report quotes

```
DAV:  16    -0.145929587269E+04   -0.96912E-04   -0.87145E-04 29904   0.184E-01    0.113E-01
DAV:  17    -0.145929584795E+04    0.24741E-04   -0.19550E-04 26584   0.109E-01    0.858E-02
DAV:  18    -0.145929584596E+04    0.19866E-05   -0.71326E-05 26872   0.586E-02    0.666E-02
DAV:  19    -0.145929583851E+04    0.74471E-05   -0.36665E-05 24944   0.420E-02    0.483E-02
DAV:  20    -0.145929583385E+04    0.46643E-05   -0.29208E-05 22744   0.363E-02    0.265E-02
DAV:  21    -0.145929583158E+04    0.22717E-05   -0.12056E-05 14512   0.279E-02    0.183E-02
DAV:  22    -0.145929583010E+04    0.14837E-05   -0.61117E-06 10464   0.196E-02
   1 F= -.14592958E+04 E0= -.14591587E+04  d E =-.274334E+00
```

```
  FREE ENERGIE OF THE ION-ELECTRON SYSTEM (eV)
  ---------------------------------------------------
  free  energy   TOTEN  =     -1459.29583010 eV

  energy  without entropy=    -1459.02149565  energy(sigma->0) =    -1459.15866287
 POSITION                                       TOTAL-FORCE (eV/Angst)
 -----------------------------------------------------------------------------------
      7.02162     -1.00126     -3.00471        -0.015590     -0.004520      0.022092
      7.02162      7.00883     -3.00471        -0.016283     -0.004681      0.021506
      7.02162      3.00379     -3.00471        -0.015292     -0.004336      0.022804
      7.02162      3.00379      4.57280        -0.015559     -0.006832      0.022173
      7.02162     11.01388      4.57280        -0.016158     -0.004920      0.024018
      7.02162      7.00883      4.57280        -0.015180     -0.004072      0.022406
      3.88549     13.01641      3.00471         0.035803      0.059759      0.015497
      3.88549      9.01136      3.00471         0.015314      0.003130     -0.022397
      3.88549      5.00631      3.00471        -0.006919      0.064090     -0.064976
      3.88549      9.01136     -4.57280         0.017036      0.005088     -0.023228
      3.88549      5.00631     -4.57280         0.016199      0.005460     -0.021686
      3.88549      1.00126     -4.57280         0.014095      0.004106     -0.022445
      9.74840     11.01388     -0.78404        -0.015341     -0.000186     -0.022572
      9.74840      7.00883     -0.78404        -0.014660      0.005509     -0.022371
      9.74840      3.00379     -0.78404        -0.015794      0.004956     -0.022278
      4.29485     11.01388     -0.78404        -0.015612      0.004361     -0.022740
      4.29485      7.00883     -0.78404        -0.016331      0.004262     -0.022493
      4.29485      3.00379     -0.78404        -0.015535      0.003664     -0.022591
      1.15871      1.00126      0.78404         0.016579     -0.003339      0.024323
      1.15871      9.01136      0.78404         0.014762     -0.004568      0.021263
      1.15871      5.00631      0.78404         0.015302     -0.003630      0.021814
      6.61227      1.00126      0.78404         0.015717     -0.002879      0.022212
      6.61227      9.01136      0.78404         0.015241     -0.005256      0.022680
      6.61227      5.00631      0.78404         0.015957     -0.002249      0.022643
      5.29695      3.00379      1.54946        -0.040932     -0.004500      0.032248
      5.29695     11.01388      1.54946        -0.040281     -0.003595      0.031937
      5.29695      7.00883      1.54946        -0.039381     -0.001206      0.030652
      5.29695     -1.00126     -6.02804        -0.040909     -0.005041      0.032315
      5.29695      7.00883     -6.02804        -0.039475     -0.004775      0.032132
      5.29695      3.00379     -6.02804        -0.038656     -0.003618      0.030574
      5.61017      9.01136     -1.54946         0.039848      0.003077     -0.031831
      5.61017      5.00631     -1.54946         0.039919      0.005317     -0.032070
      5.61017      1.00126     -1.54946         0.040680      0.004451     -0.031719
      5.61017     13.01641      6.02804         0.026164      0.016267     -0.041543
      5.61017      9.01136      6.02804         0.040704      0.005871     -0.031704
      5.61017      5.00631      6.02804         0.054628      0.017011     -0.019410
      2.57017      3.00379      2.23929        -0.040312     -0.009686     -0.032247
      2.57017     11.01388      2.23929        -0.042367      0.001617     -0.031589
      2.57017      7.00883      2.23929        -0.039878      0.004378     -0.030218
      8.02373      3.00379      2.23929        -0.041002      0.001754     -0.032917
      8.02373     11.01388      2.23929        -0.037617      0.001658     -0.029204
      8.02373      7.00883      2.23929        -0.039652      0.003053     -0.034143
      8.33695      9.01136     -2.23929         0.064696      0.029048      0.009660
      8.33695      5.00631     -2.23929         0.041264     -0.003223      0.030195
      8.33695      1.00126     -2.23929         0.014286      0.031904      0.056104
      2.88339      9.01136     -2.23929         0.039560     -0.006050      0.031412
      2.88339      5.00631     -2.23929         0.038232     -0.002207      0.031997
      2.88339      1.00126     -2.23929         0.040338     -0.004728      0.032572
      4.56762      3.02379      4.32012         0.001991     -0.250511     -0.021919
      4.56762     11.01388      4.32012         0.001285     -0.003236     -0.020074
      4.56762      7.00883      4.32012         0.001480     -0.000356     -0.023240
      4.56762     -1.00126     -3.25739         0.000910     -0.004143     -0.023201
      4.56762      7.00883     -3.25739         0.002309     -0.007659     -0.023150
      4.56762      3.00379     -3.25739         0.001278     -0.006115     -0.023009
      6.33950      9.01136     -4.32012        -0.001311      0.005100      0.022561
      6.33950      5.00631     -4.32012        -0.002059      0.006523      0.022039
      6.33950      1.00126     -4.32012        -0.000241      0.006509      0.022095
      6.33950     13.01641      3.25739        -0.021115      0.029964      0.032972
      6.33950      9.01136      3.25739        -0.001903      0.004568      0.024047
      6.33950      5.00631      3.25739         0.020651      0.028446      0.012105
      7.29440     11.01388     -0.53136         0.001784      0.006522      0.022151
      7.29440      7.00883     -0.53136         0.001192      0.007480      0.022161
      7.29440      3.00379     -0.53136         0.001947      0.005599      0.024339
      1.84084     11.01388     -0.53136         0.000827      0.006924      0.023391
      1.84084      7.00883     -0.53136         0.003377      0.005653      0.022252
      1.84084      3.00379     -0.53136        -0.002935      0.006384      0.021992
      3.61272      1.00126      0.53136        -0.002365     -0.005214     -0.022644
      3.61272      9.01136      0.53136        -0.001938     -0.007845     -0.022645
      3.61272      5.00631      0.53136        -0.000954     -0.005590     -0.022659
      9.06628      1.00126      0.53136        -0.002042     -0.005039     -0.023580
      9.06628      9.01136      0.53136         0.000576     -0.007365     -0.022520
      9.06628      5.00631      0.53136        -0.000351     -0.006293     -0.022321
 -----------------------------------------------------------------------------------
    total drift:                               -0.000665      0.000529      0.000378
```

## Frequencies at the wave vectors that the supercell holds, in THz

(−0.333, 0.500, −0.167): 1.74 1.74 2.38 2.38 3.09 3.09 3.51 3.51 3.75 3.75 4.07 4.07 4.22 4.22 4.41 4.41 4.86 4.86 5.07 5.07 5.60 5.60 6.00 6.00 6.32 6.32 6.58 6.58 7.18 7.18 7.43 7.43 7.61 7.61 7.90 7.90

(0.000, 0.500, 0.500): 2.03 2.03 2.65 2.65 2.88 2.88 3.17 3.17 3.54 3.54 3.88 3.88 4.22 4.22 4.95 4.95 5.08 5.08 5.36 5.36 5.61 5.61 5.72 5.72 6.24 6.24 6.43 6.43 7.21 7.21 7.46 7.46 7.48 7.48 7.57 7.57

(−0.333, 0.000, 0.333): 2.37 2.51 2.78 2.88 3.00 3.12 3.46 3.66 3.73 3.77 4.01 4.11 4.19 4.29 4.36 4.52 4.52 4.68 4.73 4.92 5.06 5.49 5.67 5.71 6.07 6.29 6.60 6.74 7.31 7.32 7.37 7.42 7.66 7.76 7.83 7.86
